# A search for the full decomposition for F1-1: K2TlAgHg2Sb6O18

Its self-consistent runs, the preliminary ones and those for corrections included. Energies and band edges depend on the cutoff and k-points, and different programs and functionals share no zero
| Program | Functional | Cutoff (eV) | Cell | Å³/atom | k-points | Energy (eV) | Pressure (GPa) | Largest force (eV/Å) |
| --- | --- | --- | --- | --- | --- | --- | --- | --- |
| VASP | r2scan+rvv10 (spin) | 500 | Ag6Hg2 | 18.303 | 9 | −209.60367 |  | 0.0257 |
| VASP | r2scan+rvv10 | 600 | Ag6Hg2 | 17.900 | 12 | −210.14718 | 0.044 | 0.0015 |
| VASP | r2scan+rvv10 (spin) | 500 | Ag6Hg2 | 17.900 | 24 | −209.84888 |  | 0.0393 |
| VASP | r2scan+rvv10 | 500 | Ag6Hg2 | 17.900 | 24 | −209.84888 |  | 0.0334 |
| VASP | r2scan+rvv10 | 600 | Ag6Hg2 | 17.900 | 40 | −209.99710 | 0.100 | 0.0469 |
| VASP | r2scan+rvv10 (spin) | 500 | Hg4Sb4O14 | 12.825 | 3 | −403.93279 |  | 0.0116 |
| VASP | r2scan+rvv10 | 600 | Hg4Sb4O14 | 12.697 | 3 | −403.98302 | −0.025 | 0.0071 |
| VASP | r2scan+rvv10 | 600 | Hg4Sb4O14 | 12.697 | 8 | −403.99378 | 0.045 | 0.0056 |
| VASP | r2scan+rvv10 | 600 | Hg4Sb4O14 | 12.697 | 8 | −403.99379 | 0.044 | 0.0058 |
| VASP | r2scan+rvv10 (spin) | 500 | K2Sb10O26 | 13.187 | 7 | −481.03727 |  | 0.1087 |
| VASP | r2scan+rvv10 | 600 | K2Sb10O26 | 13.044 | 5 | −481.06710 | 0.128 | 0.0309 |
| VASP | r2scan+rvv10 | 600 | K2Sb10O26 | 13.044 | 22 | −481.07710 | 0.097 | 0.0226 |
| VASP | r2scan+rvv10 (spin) | 500 | K12Sb12O36 | 14.912 | 4 | −719.39823 |  | 0.0498 |
| VASP | r2scan+rvv10 | 600 | K12Sb12O36 | 14.712 | 2 | −719.47347 | 0.076 | 0.0166 |
| VASP | r2scan+rvv10 | 600 | K12Sb12O36 | 14.712 | 6 | −719.48728 | −0.084 | 0.0076 |
| VASP | r2scan+rvv10 (spin) | 500 | Tl2Sb2O6 | 18.069 | 8 | −204.62091 |  | 0.0560 |
| VASP | r2scan+rvv10 | 600 | Tl2Sb2O6 | 17.316 | 5 | −204.64824 | 0.068 | 0.0054 |
| VASP | r2scan+rvv10 | 600 | Tl2Sb2O6 | 17.316 | 35 | −204.64896 | 0.049 | 0.0064 |
| VASP | r2scan+rvv10 (spin) | 500 | Sb4O8 | 12.907 | 13 | −166.10136 |  | 0.0462 |
| VASP | r2scan+rvv10 | 600 | Sb4O8 | 12.714 | 12 | −166.12667 | −0.065 | 0.0104 |
| VASP | r2scan+rvv10 | 600 | Sb4O8 | 12.714 | 42 | −166.12369 | −0.063 | 0.0106 |
| VASP | r2scan+rvv10 (spin) | 500 | K8Ag4Sb12O36 | 14.508 | 4 | −748.96908 |  | 0.1043 |
| VASP | r2scan+rvv10 | 600 | K8Ag4Sb12O36 | 14.277 | 2 | −749.11025 | 0.011 | 0.0065 |
| VASP | r2scan+rvv10 | 600 | K8Ag4Sb12O36 | 14.277 | 6 | −749.13553 | 0.001 | 0.0111 |
| VASP | r2scan+rvv10 (spin) | 500 | Tl6Sb2 | 32.352 | 9 | −366.47746 |  | 0.0318 |
| VASP | r2scan+rvv10 | 600 | Tl6Sb2 | 30.355 | 9 | −366.65388 | 0.039 | 0.0139 |
| VASP | r2scan+rvv10 | 600 | Tl6Sb2 | 30.355 | 40 | −366.58795 | 0.014 | 0.0115 |
| VASP | r2scan+rvv10 (spin) | 500 | K2Hg2Sb2 | 34.463 | 8 | −166.82405 |  | 0.0000 |
| VASP | r2scan+rvv10 | 600 | K2Hg2Sb2 | 33.414 | 10 | −166.97442 | −0.027 | 0.0000 |
| VASP | r2scan+rvv10 | 600 | K2Hg2Sb2 | 33.414 | 21 | −167.01399 | −0.063 | 0.0000 |
| VASP | r2scan+rvv10 (spin) | 500 | K2Hg2Sb2 | 33.414 | 24 | −167.00411 |  | 0.0000 |
| VASP | r2scan+rvv10 | 500 | K2Hg2Sb2 | 33.414 | 24 | −167.00411 |  | 0.0000 |
| VASP | r2scan+rvv10 | 600 | K2Hg2Sb2 | 33.414 | 30 | −167.03624 | −0.117 | 0.0000 |
